# Excerpts of the DFT runs: KTl2Zn12Ag6Au3F36

Calculated with VASP (r²SCAN+rVV10).

The nominal charges in KTl2Zn12Ag6Au3F36 are K +1, Tl +1, Zn +2, Ag +1, Au +1 and F -1.

VASP, the last line of OSZICAR for every state that had DFT:
polymorph F1-3, state F1-3, 60 atoms: 1 F= -.70256354E+03 E0= -.70256354E+03  d E =-.178740E-32
    E0 / atoms = -702.56354 / 60 = -11.70939 eV
polymorph F1, state F1-65, 60 atoms: 1 F= -.70243921E+03 E0= -.70243921E+03  d E =-.237870E-18
    E0 / atoms = -702.43921 / 60 = -11.70732 eV
polymorph F1, state F1-1, 60 atoms: 1 F= -.70228017E+03 E0= -.70228017E+03  d E =-.526394E-63
    E0 / atoms = -702.28017 / 60 = -11.70467 eV
polymorph F1, state F1-SQS, 60 atoms: 1 F= -.70221463E+03 E0= -.70221463E+03  d E =-.156848E-27
    E0 / atoms = -702.21463 / 60 = -11.70358 eV
polymorph F1, state F1-221, 60 atoms: 1 F= -.70213792E+03 E0= -.70213792E+03  d E =-.307875E-18
    E0 / atoms = -702.13792 / 60 = -11.70230 eV
polymorph F1, state F1-472, 60 atoms: 1 F= -.70199039E+03 E0= -.70199039E+03  d E =-.115086E-12
    E0 / atoms = -701.99039 / 60 = -11.69984 eV
polymorph F2, state F2-1, 60 atoms: 1 F= -.70186714E+03 E0= -.70186714E+03  d E =-.175589E-70
    E0 / atoms = -701.86714 / 60 = -11.69779 eV
polymorph S396, state S396, 60 atoms: 1 F= -.70180607E+03 E0= -.70180607E+03  d E =-.550914E-66
    E0 / atoms = -701.80607 / 60 = -11.69677 eV
polymorph F2, state F2-128, 60 atoms: 1 F= -.70176482E+03 E0= -.70176482E+03  d E =-.397253E-55
    E0 / atoms = -701.76482 / 60 = -11.69608 eV
polymorph S446, state S446, 60 atoms: 1 F= -.70172305E+03 E0= -.70172305E+03  d E =-.670532-110
    E0 / atoms = -701.72305 / 60 = -11.69538 eV
polymorph F3, state F3-1, 60 atoms: 1 F= -.70170432E+03 E0= -.70170432E+03  d E =-.232602E-23
    E0 / atoms = -701.70432 / 60 = -11.69507 eV
polymorph F3, state F3-11, 60 atoms: 1 F= -.70166130E+03 E0= -.70166130E+03  d E =-.592047E-18
    E0 / atoms = -701.66130 / 60 = -11.69435 eV
polymorph F2, state F2-434, 60 atoms: 1 F= -.70162393E+03 E0= -.70162393E+03  d E =-.321933E-66
    E0 / atoms = -701.62393 / 60 = -11.69373 eV
polymorph F3, state F3-67, 60 atoms: 1 F= -.70156076E+03 E0= -.70156076E+03  d E =-.242855E-26
    E0 / atoms = -701.56076 / 60 = -11.69268 eV
polymorph F2, state F2-732, 60 atoms: 1 F= -.70156050E+03 E0= -.70156050E+03  d E =-.102652-120
    E0 / atoms = -701.56050 / 60 = -11.69268 eV
polymorph F3, state F3-209, 60 atoms: 1 F= -.70118139E+03 E0= -.70118139E+03  d E =-.546351E-88
    E0 / atoms = -701.18139 / 60 = -11.68636 eV
polymorph S2683, state S2683, 60 atoms: 1 F= -.70065617E+03 E0= -.70065617E+03  d E =-.272853E-23
    E0 / atoms = -700.65617 / 60 = -11.67760 eV
polymorph S2723, state S2723, 60 atoms: 1 F= -.70006792E+03 E0= -.70006792E+03  d E =-.285807E-63
    E0 / atoms = -700.06792 / 60 = -11.66780 eV
The same for the competing phases that are in no reaction up to 1200 K:
TlF3 (a lone molecule), 4 atoms: 1 F= -.66184560E+02 E0= -.66184560E+02  d E =-.435749E-54
    E0 / atoms = -66.18456 / 4 = -16.54614 eV
KF (a lone molecule), 2 atoms: 1 F= -.14358540E+02 E0= -.14358540E+02  d E =-.948602E-30
    E0 / atoms = -14.35854 / 2 = -7.17927 eV
TlF (a lone molecule), 2 atoms: 1 F= -.57498127E+02 E0= -.57498127E+02  d E =-.691160E-52
    E0 / atoms = -57.49813 / 2 = -28.74906 eV
ZnF2 (a lone molecule), 3 atoms: 1 F= -.19083836E+02 E0= -.19083836E+02  d E =-.485511E-26
    E0 / atoms = -19.08384 / 3 = -6.36128 eV
AgF (a lone molecule), 2 atoms: 1 F= -.21106276E+02 E0= -.21106276E+02  d E =-.123625E-23
    E0 / atoms = -21.10628 / 2 = -10.55314 eV

VASP's OSZICAR for state F1-3:
       N       E                     dE             d eps       ncg     rms          rms(c)
DAV:   1    -0.702977878344E+03   -0.70298E+03   -0.13060E+01 16456   0.178E+01    0.686E+00
DAV:   2    -0.702600252529E+03    0.37763E+00   -0.16876E+00 17280   0.180E+01    0.480E+00
DAV:   3    -0.702567980722E+03    0.32272E-01   -0.51992E-01 16792   0.128E+01    0.252E+00
DAV:   4    -0.702564806674E+03    0.31740E-02   -0.14068E-01 15400   0.890E+00    0.573E-01
DAV:   5    -0.702562401678E+03    0.24050E-02   -0.21979E-02 15392   0.376E+00    0.104E-01
DAV:   6    -0.702563255799E+03   -0.85412E-03   -0.87499E-03 17384   0.759E-01    0.102E-01
DAV:   7    -0.702563483846E+03   -0.22805E-03   -0.22763E-03 11664   0.524E-01    0.818E-02
DAV:   8    -0.702563662229E+03   -0.17838E-03   -0.14759E-03 10984   0.118E+00    0.525E-02
DAV:   9    -0.702563662221E+03    0.75961E-08   -0.28516E-04 12920   0.215E-01    0.410E-02
DAV:  10    -0.702563590321E+03    0.71900E-04   -0.38566E-05  8216   0.257E-01    0.284E-02
DAV:  11    -0.702563544754E+03    0.45568E-04   -0.10368E-04  9400   0.344E-01    0.913E-03
DAV:  12    -0.702563538271E+03    0.64827E-05   -0.23671E-05  6952   0.929E-02
   1 F= -.70256354E+03 E0= -.70256354E+03  d E =-.178740E-32

VASP's OUTCAR for state F1-3, positions and forces, with the atoms in the order F F F F F F F F F F F F F F F F F F F F F F F F F F F F F F F F F F F F K Zn Zn Zn Zn Zn Zn Zn Zn Zn Zn Zn Zn Ag Ag Ag Ag Ag Ag Au Au Au Tl Tl:
 POSITION                                       TOTAL-FORCE (eV/Angst)
 -----------------------------------------------------------------------------------
      2.74518      0.95422      8.07418        -0.010620      0.005965     -0.012301
      5.06865     -0.15536      1.79037        -0.002775      0.005098      0.011670
      4.14541      7.01340      1.17735         0.007273     -0.006630      0.005898
     -0.85570      2.54355      7.40923         0.004025     -0.002483      0.008353
      1.31958      3.27258      9.18948         0.005122      0.000736     -0.000744
      2.55622      5.99692      3.30374        -0.004300     -0.002679      0.003893
      2.26043      1.22574      5.08355        -0.007766     -0.000299     -0.009026
     -0.25386      2.27105     11.33768        -0.010332      0.001802     -0.009255
      2.44190      1.07582     10.71772         0.003748     -0.001446     -0.014473
      4.77028     -0.02340      4.43031         0.010945     -0.006370      0.014300
     -2.41858      4.92429      2.84141         0.002224     -0.001489      0.020828
      5.04320      1.56929      9.63734        -0.003711     -0.002636     -0.016463
      1.46921     -1.86146      8.07777        -0.012711      0.002850     -0.013302
      0.20165      5.41136      1.77157        -0.003407     -0.000597      0.008433
      2.97892      4.05071      1.09395         0.007673      0.010125      0.022222
      5.33426     -0.13385      7.41276         0.008202     -0.013238      0.010233
      0.05015      0.45362      9.17800         0.001193     -0.003885     -0.001598
      1.30364      3.24337      3.33198        -0.002994      0.006094     -0.001266
     -2.71279      6.63941      5.07392        -0.007924      0.011070     -0.009014
      5.74537     -0.59192     11.36611        -0.005235      0.005606     -0.003206
      1.17454     -1.71711     10.72714        -0.004023     -0.006782     -0.014902
     -0.15100      5.54135      4.41474         0.008739     -0.005888      0.014041
      3.77107      2.12105      2.86876        -0.001221      0.002295      0.021264
      3.75591     -1.20698      9.54734        -0.000964     -0.006493     -0.026362
      4.03184      3.70869      8.06459        -0.010191     -0.001313     -0.008387
     -1.08919      2.62065      1.76706         0.006234      0.005062      0.013959
      1.74843      1.49411      1.14171         0.001696     -0.010335      0.012003
      0.38168      5.25432      7.40918         0.010985     -0.002553      0.008693
      6.18948     -2.32612      9.14159        -0.001541     -0.001365      0.002039
      0.06178      0.46653      3.34559        -0.006341      0.000949      0.004274
      3.48301      3.94622      5.06103        -0.005012     -0.001285     -0.009730
      0.90138      5.21932     11.38841        -0.014215      0.001343     -0.027194
      3.67256      3.86778     10.70780        -0.000122     -0.001543     -0.007884
     -1.39846      2.78018      4.42083         0.010870      0.001861      0.006339
      2.46357     -0.65154      2.92494         0.004692      0.001981      0.013877
     -1.12456      4.34768      9.61278        -0.001135     -0.000368     -0.017095
      3.12367     -0.93752      6.26615        -0.002332     -0.001305     -0.001139
     -0.51246      2.40556      9.39521         0.013116      0.005150      0.023345
     -3.01840      6.86766      3.08714         0.023685      0.004758     -0.009002
      3.16508      2.42259      9.36575         0.009417     -0.001049      0.014927
      0.71391      6.84145      3.11577         0.005841      0.017677     -0.003887
      5.61474     -0.38594      9.40968        -0.018428     -0.005751      0.031387
      3.14624      4.06281      3.05930         0.008371      0.010509     -0.032579
      1.90208     -0.36174      9.39351         0.017282      0.001149      0.031694
     -0.54832      4.06725      3.10940         0.011912      0.008172     -0.007684
      0.72600      5.20744      9.41940        -0.016272     -0.010895      0.025053
      1.90315      1.30824      3.09170        -0.011375      0.003975     -0.028838
     -2.99581      5.22319      9.34544        -0.010755     -0.010465     -0.010993
      5.62350      1.25907      3.15646        -0.000042      0.010996     -0.018226
     -1.78534      4.56981      6.23248        -0.000058      0.004201      0.001173
      4.15015      2.02798      0.19768        -0.006816     -0.004971     -0.010225
      0.37142      0.20730     12.41692         0.017436     -0.007261     -0.000246
      4.40574      1.92895      6.25716         0.000008     -0.005006      0.001137
     -0.26891      0.70922      0.02859         0.004954     -0.003344     -0.000412
      2.24074      6.26020      0.02449        -0.005050     -0.004563     -0.004049
      0.69249      1.87807      6.23638         0.000608      0.000212      0.001949
     -0.58670     -0.91990      6.23789        -0.000886     -0.001800      0.001409
      1.94186      4.61003      6.24544        -0.004381     -0.000343     -0.003182
     -1.41140      4.50279     12.44299        -0.001151     -0.000187     -0.001615
      4.68645      1.53387     12.46806        -0.012168      0.006982     -0.000112
 -----------------------------------------------------------------------------------
    total drift:                                0.027222      0.026341      0.013898
